# Local structure and the atoms' vibrations: V2CrGeF20, polymorph F2-16

The nominal charges in V2CrGeF20 are V +5, Cr +6, Ge +4 and F -1.

Local structure and the atoms' vibrations of polymorph F2-16: near contacts, from the learned potential's harmonic phonons
| Pair | Contacts in the primitive cell | Mean length (Å) | Static variance (Å²) | Thermal σ² at 20 K (Å²) | At 300 K | Range of lengths (Å) | Range of σ² at 300 K |
| --- | --- | --- | --- | --- | --- | --- | --- |
| F–F | 1 | 1.409 | 0.0000 | 0.0018 | 0.0019 | 1.409 to 1.409 | 0.0019 to 0.0019 |
| V–F from 1.69 Å | 16 | 1.706 | 0.0002 | 0.0016 | 0.0017 | 1.687 to 1.729 | 0.0016 to 0.0018 |
| V–F from 1.94 Å | 8 | 1.979 | 0.0007 | 0.0031 | 0.0050 | 1.943 to 2.016 | 0.0042 to 0.0055 |
| Cr–F from 1.68 Å | 8 | 1.692 | 0.0000 | 0.0016 | 0.0017 | 1.679 to 1.701 | 0.0016 to 0.0017 |
| Cr–F from 1.97 Å | 4 | 1.991 | 0.0004 | 0.0030 | 0.0048 | 1.972 to 2.010 | 0.0047 to 0.0049 |
| Ge–F | 12 | 1.806 | 0.0066 | 0.0022 | 0.0029 | 1.690 to 1.899 | 0.0016 to 0.0043 |

The atoms' vibrations in F2-16, where β is the reduced partition function ratio for a nominal isotope one unit heavier than the element's mean mass
| Element | Kinetic energy at 300 K (meV) | Mean force constant (N/m) | 1000 ln β per mass unit at 300 K | At 600 K |
| --- | --- | --- | --- | --- |
| F | 49.84 | 192 | 21.39 | 5.91 |
| V | 54.55 | 761 | 11.74 | 3.33 |
| Cr | 54.60 | 778 | 11.55 | 3.27 |
| Ge | 48.14 | 614 | 4.92 | 1.35 |

Limits and warnings
The motion is harmonic, so the peaks are symmetric. These values have no error bar of their own.
With the force constants interpolated between the supercell's own wave vectors, F2-16 has imaginary modes down to 0.30i THz, which are left out of any sum that meets them. At q = (0, 0, 1/6) in the conventional cell's reciprocal axes, interpolation gives 0.30i THz, and a supercell that holds that wave vector gives 0.22 THz. So that mode is an artefact of the interpolation.
The potential has no spins, so magnetic order, its heat capacity and its coupling to the lattice are left out.
In F2-16 42% of the rms force at 300 K isn't harmonic, so its values at that temperature and above are rough.
No separate long-range electric term is added to the phonons, so the splitting of longitudinal from transverse optical modes is missing at Γ and rough near it.

Wall time and hardware
The phonons, the pair distributions and the neutron spectra together, in the learned potential, for F2-16 (48 atoms in the cell): 96 s on one H100 and 20 CPU cores, both shared with up to five other calculations.
